# A molecule's splitting by DFT for F3-1: K2AgPb3AuO6

Its self-consistent runs, the preliminary ones and those for corrections included. Energies and band edges depend on the cutoff and k-points, and different programs and functionals share no zero. A gap that is reported also takes in k-points off these meshes
| Program | Functional | Cutoff (eV) | Cell | Å³/atom | k-points | Energy (eV) | Band edges on its mesh (eV) | Pressure (GPa) | Largest force (eV/Å) |
| --- | --- | --- | --- | --- | --- | --- | --- | --- | --- |
| Our DFT code | r2scan | 500 | K2Ag1Pb3Au1O6 | 18.179 | 26 | −63024.61853 | 8.1531 10.1112 | 0.957 | 0.0599 |
| Our DFT code | r2scan | 500 | K2Ag1Pb3Au1O6 | 18.581 | 26 | −63024.63667 | 7.8530 9.8244 | 0.000 | 0.0052 |
| Our DFT code | r2scan | 500 | K2Ag1Pb3Au1O6 | 18.581 | 101 | −63024.63683 | 7.8615 9.7186 | −0.000 | 0.0052 |
| Our DFT code | r2scan | 500 | K8Pb12O24Ag4Au4 | 43.054 | 4 | −252093.28002 | 1.1530 3.0088 | 0.149 | 0.5488 |
| Our DFT code | r2scan | 500 | H2 | 975.000 | 1 | −31.89127 | −10.8019 0.0807 | 0.000 | 0.0089 |
| Our DFT code | r2scan | 500 | K8Pb12O24Ag4Au4H2 | 41.459 | 4 | −252124.74237 | 0.9422 2.8390 | 0.175 | 0.5349 |
| Our DFT code | r2scan | 500 | K8Pb12O24Ag4Au4 | 43.054 | 4 | −252093.27991 | 1.1530 3.0088 | 0.149 | 0.5488 |
| Our DFT code | r2scan | 500 | K8Pb12O24Ag4Au4H2 | 41.459 | 4 | −252124.64487 | 1.3706 2.9836 | 0.141 | 0.5448 |
| Our DFT code | r2scan | 500 | K8Pb12O24Ag4Au4H2 | 41.459 | 4 | −252124.61499 | 1.1501 3.0266 | 0.139 | 0.7293 |
| Our DFT code | r2scan | 500 | K8Pb12O24Ag4Au4H2 | 41.459 | 4 | −252124.39374 | 1.7677 2.9713 | 0.253 | 0.5876 |
| Our DFT code | r2scan | 500 | K8Pb12O24Ag4Au4H2 | 41.459 | 4 | −252124.44028 | 1.0609 2.8559 | 0.169 | 0.5384 |
| Our DFT code | r2scan | 500 | K8Pb12O24Ag4Au4H2 | 41.459 | 4 | −252124.30865 | 1.4780 2.9672 | 0.225 | 0.5418 |
| Our DFT code | r2scan | 500 | K8Pb12O24Ag4Au4H2 | 41.459 | 4 | −252124.75657 | 0.9767 2.8729 | 0.145 | 0.5392 |
| Our DFT code | r2scan | 500 | K8Pb12O24Ag4Au4H2 | 41.459 | 4 | −252124.81457 | 0.9228 2.8162 | 0.150 | 0.6334 |
| Our DFT code | r2scan | 500 | K8Pb12O24Ag4Au4H2 | 41.459 | 4 | −252125.18255 | 1.1699 3.0256 | 0.147 | 0.5488 |
| Our DFT code | r2scan | 500 | K8Pb12O24Ag4Au4H2 | 41.459 | 4 | −252125.18567 | 1.1797 3.0324 | 0.136 | 0.5465 |
| Our DFT code | r2scan | 500 | K8Pb12O24Ag4Au4H2 | 41.459 | 4 | −252125.19088 | 1.1809 3.0338 | 0.135 | 0.5462 |
| Our DFT code | r2scan | 500 | K8Pb12O24Ag4Au4H2 | 41.459 | 4 | −252125.19740 | 1.1796 3.0340 | 0.135 | 0.5458 |
| Our DFT code | r2scan | 500 | K8Pb12O24Ag4Au4H2 | 41.459 | 4 | −252125.20487 | 1.1767 3.0333 | 0.135 | 0.5451 |
| Our DFT code | r2scan | 500 | K8Pb12O24Ag4Au4H2 | 41.459 | 4 | −252125.21412 | 1.1731 3.0305 | 0.134 | 0.5446 |
| Our DFT code | r2scan | 500 | K8Pb12O24Ag4Au4H2 | 41.459 | 4 | −252125.22459 | 1.1690 3.0267 | 0.132 | 0.5438 |
| Our DFT code | r2scan | 500 | K8Pb12O24Ag4Au4H2 | 41.459 | 4 | −252125.23716 | 1.1639 3.0234 | 0.133 | 0.5436 |
| Our DFT code | r2scan | 500 | K8Pb12O24Ag4Au4H2 | 41.459 | 4 | −252125.24953 | 1.1576 3.0197 | 0.137 | 0.5444 |
| Our DFT code | r2scan | 500 | K8Pb12O24Ag4Au4H2 | 41.459 | 4 | −252125.25793 | 1.1505 3.0147 | 0.143 | 0.5492 |
| Our DFT code | r2scan | 500 | K8Pb12O24Ag4Au4H2 | 41.459 | 4 | −252125.26747 | 1.1435 3.0089 | 0.145 | 0.5452 |
| Our DFT code | r2scan | 500 | K8Pb12O24Ag4Au4H2 | 41.459 | 4 | −252125.26431 | 1.1322 3.0011 | 0.160 | 0.5452 |
| Our DFT code | r2scan | 500 | K8Pb12O24Ag4Au4H2 | 41.459 | 4 | −252125.23681 | 1.1574 3.0104 | 0.155 | 0.5555 |
| Our DFT code | r2scan | 500 | K8Pb12O24Ag4Au4H2 | 41.459 | 4 | −252125.22879 | 1.1550 3.0216 | 0.163 | 0.5591 |
| Our DFT code | r2scan | 500 | K8Pb12O24Ag4Au4H2 | 41.459 | 4 | −252125.22483 | 1.1568 3.0223 | 0.165 | 0.5626 |
| Our DFT code | r2scan | 500 | K8Pb12O24Ag4Au4H2 | 41.459 | 4 | −252125.22066 | 1.1583 3.0232 | 0.167 | 0.5588 |
| Our DFT code | r2scan | 500 | K8Pb12O24Ag4Au4H2 | 41.459 | 4 | −252125.27222 | 1.1420 3.0083 | 0.148 | 0.5488 |
| Our DFT code | r2scan | 500 | K8Pb12O24Ag4Au4H2 | 41.459 | 4 | −252125.25046 | 1.1498 3.0093 | 0.152 | 0.5515 |
| Our DFT code | r2scan | 500 | K8Pb12O24Ag4Au4H2 | 41.459 | 4 | −252125.59348 | 1.0767 2.8571 | 0.150 | 0.5386 |
| Our DFT code | r2scan | 500 | K8Pb12O24Ag4Au4H2 | 41.459 | 7 | −252124.75640 | 0.9781 2.8489 | 0.145 | 0.5392 |
| Our DFT code | r2scan | 500 | K8Pb12O24Ag4Au4 | 43.054 | 7 | −252093.27973 | 1.1533 2.9808 | 0.150 | 0.5488 |
| Our DFT code | r2scan | 500 | K8Pb12O24Ag4Au4H2 | 41.459 | 7 | −252125.27205 | 1.1424 2.9789 | 0.148 | 0.5487 |
| Our DFT code | r2scan | 500 | K8Pb12O24Ag4Au4H2 | 41.459 | 7 | −252125.59332 | 1.0833 2.8360 | 0.150 | 0.5386 |

Further known sources of error: the slab's atoms that were held still.
